# Ion migration: Yb4Pb3Se3N12, polymorph S17

The nominal charges in Yb4Pb3Se3N12 are Yb +3, Pb +4, Se +4 and N -3.

Barrier for a Yb vacancy to cross polymorph S17 over Yb's own sites only, by nudged elastic bands in the learned potential, with a nominal charge that would be screened if this is a metal, as it was in the DFT relaxation (198 sites; 16 of 20 bands converged); each is a saddle above the lowest vacancy, and ± is the change in the limiting hop's own barrier in a larger box,
  though a way in more directions may need an earlier row's hop too, and share its error; indices refer to the smallest cell (a, b, c = 3.86, 4.71, 26.11 Å; α, β, γ = 95°, 90°, 90°), whose axes needn't be the conventional cell's; hops over 6.09 Å were tried only where needed to join the sites, so a barrier may be too high
crosses                    barrier (eV)
along [0 1 0]              1.68 ± 0.07
within the (0 0 1) planes  1.68 ± 0.07
in a further direction     no path among the hops tried

Barrier for an N vacancy to cross polymorph S17 over N's own sites only, by nudged elastic bands in the learned potential, with a nominal charge that would be screened if this is a metal, as it was in the DFT relaxation (198 sites; 13 of 39 bands converged); each is a saddle above the lowest vacancy, and ± is the change in the limiting hop's own barrier in a larger box,
  though a way in more directions may need an earlier row's hop too, and share its error; indices refer to the smallest cell (a, b, c = 3.86, 4.71, 26.11 Å; α, β, γ = 95°, 90°, 90°), whose axes needn't be the conventional cell's; N has a bond to N at 8 of its 12 sites, so the cell's charge, taken from its nominal one, needn't be that of a vacancy there; hops over 3.64 Å were tried only where needed to join the sites, so a barrier may be too high
crosses                    barrier (eV)
along [1 0 0]              1.92 ± 0.09
within the (0 0 1) planes  1.92 ± 0.10
in a further direction     not known: the bands that would join the sites did not converge

Elements whose vacancies were not tried
Se, Pb

Configurations for which the potential warned that its answers are less reliable, which the errors here leave out
in                                    share (%)
the bands of Yb and N taken together  100

Not in the ±: the barriers to crossing for Yb and N may be far too high, and the easiest direction and ion may be others, since the search tried few hops beyond the shortest and left out the bands that did not converge, and a missing hop can open an easier way.

Wall time and hardware
Nudged elastic bands of Yb and N in the learned potential, 87 to 439 atoms, 445296 configurations: 437 s on one NVIDIA H100
